# The study of a defect for S2: KLuBr4

Its self-consistent runs, the preliminary ones and those for corrections included. Energies and band edges depend on the cutoff and k-points, and different programs and functionals share no zero. A gap that is reported also takes in k-points off these meshes
| Program | Functional | Cutoff (eV) | Cell | Å³/atom | k-points | Energy (eV) | Band edges on its mesh (eV) | Pressure (GPa) | Largest force (eV/Å) |
| --- | --- | --- | --- | --- | --- | --- | --- | --- | --- |
| Our DFT code | r2scan+rvv10 | 500 | K4Lu4Br16 | 33.691 | 6 | −109843.32368 | 2.3522 7.0480 | −0.185 | 0.0515 |
| Our DFT code | r2scan+rvv10 | 500 | K4Lu4Br16 | 33.539 | 6 | −109843.32695 | 2.3945 7.0970 | 0.005 | 0.0060 |
| Our DFT code | r2scan+rvv10 | 500 | K4Lu4Br16 | 33.539 | 21 | −109843.32723 | 2.3945 7.0886 | 0.005 | 0.0061 |
| Our DFT code | r2scan (the frozen core as stored) | 500 | K4Lu4Br16 | 33.539 | 6 | −109880.01508 | 2.4020 7.1315 | 0.658 | 0.0171 |
| Our DFT code | r2scan (the frozen core as stored) | 500 | K4Lu4Br16 | 33.539 | 21 | −109880.01533 | 2.4020 7.1241 | 0.658 | 0.0171 |
| Our DFT code | r2scan (the frozen core as stored) | 500 | K4Lu4Br16 | 33.539 | 21 | −109880.01533 | 2.4020 7.1241 |  |  |
| Our DFT code | hse06 (the frozen core as stored) | 500 | K4Lu4Br16 | 33.539 | 4 | −109690.79692 | 1.9533 7.4800 |  |  |
| Our DFT code | r2scan (the frozen core as stored) | 500 | K4Lu4Br16 | 33.539 | 12 | −109880.01532 | 2.4020 7.1237 | 0.658 | 0.0171 |
| VASP | r2scan | 330 | K4Lu4Br16 | 33.539 | 12 | −437.77863 |  | 0.811 | 0.0278 |
| VASP | r2scan+rvv10 | 330 | K4Lu4Br16 | 33.539 | 12 | −430.15489 |  | 0.212 | 0.0405 |
| Our DFT code | r2scan | 500 | K4Lu4Br16 | 33.539 | 6 | −109880.01983 | 2.4073 7.1351 | 0.676 | 0.0160 |
| Our DFT code | r2scan | 500 | K4Lu4Br16 | 33.539 | 21 | −109880.02009 | 2.4073 7.1277 | 0.676 | 0.0160 |
| Our DFT code | r2scan | 500 | K4Lu4Br16 | 33.539 | 6 | −109880.01983 | 2.4073 7.1351 |  |  |
| Our DFT code | r2scan | 500 | K4Lu4Br16 | 33.539 | 7 | −109880.01983 | 2.4073 7.1350 |  |  |
| VASP | r2scan+rvv10 | 330 | K1 | 76.265 | 35 | −5.71402 |  | −0.085 | 0.0000 |
| VASP | r2scan+rvv10 | 330 | Lu2 | 28.982 | 95 | −74.58813 |  | −0.644 | 0.0000 |
| VASP | r2scan+rvv10 | 330 | Y2 | 33.466 | 80 | −40.07550 |  | −0.542 | 0.0000 |
| Our DFT code | r2scan+rvv10 (spin) | 500 | Lu2Br6 | 36.146 | 14 | −46247.11434 | 1.7738 6.4615 | −0.588 | 0.0665 |
| Our DFT code | r2scan+rvv10 | 500 | Lu2Br6 | 32.481 | 10 | −46247.20155 | 3.0421 7.4680 | 0.110 | 0.0125 |
| Our DFT code | r2scan+rvv10 | 500 | Lu2Br6 | 32.677 | 10 | −46247.20200 | 2.9685 7.4154 | 0.001 | 0.0007 |
| Our DFT code | r2scan+rvv10 | 500 | Lu2Br6 | 32.677 | 55 | −46247.20237 | 2.9685 7.2463 | 0.001 | 0.0007 |
| Our DFT code | r2scan+rvv10 (spin) | 500 | K8Lu4Br20 | 30.906 | 6 | −127192.64953 | 3.0545 7.8544 | −0.629 | 0.0583 |
| Our DFT code | r2scan+rvv10 | 500 | K8Lu4Br20 | 29.704 | 5 | −127192.74566 | 3.4355 8.2111 | 0.077 | 0.0270 |
| Our DFT code | r2scan+rvv10 | 500 | K8Lu4Br20 | 29.704 | 16 | −127192.74663 | 3.4354 8.2035 | 0.077 | 0.0267 |
| Our DFT code | r2scan+rvv10 (spin) | 500 | K4Br12 | 33.009 | 10 | −39681.20684 | 1.5678 3.9911 | −0.640 | 0.0572 |
| Our DFT code | r2scan+rvv10 | 500 | K4Br12 | 31.429 | 6 | −39681.26443 | 2.0163 4.3978 | 0.055 | 0.0139 |
| Our DFT code | r2scan+rvv10 | 500 | K4Br12 | 31.429 | 24 | −39681.26421 | 2.0163 4.4145 | 0.055 | 0.0136 |

Its other runs
| Program | Run | Functional | Cutoff or basis | Atoms | k-mesh | Charge | Energy (eV) | Levels round the gap (eV) |
| --- | --- | --- | --- | --- | --- | --- | --- | --- |
| VASP | supercell | pbesol | 300 eV | 48 | one point |  | −193.94926 | −1.447 −1.391 2.869 2.901 |
| VASP | supercell | pbesol | 300 eV | 48 | one point |  | −196.09237 | −1.420 −1.365 2.772 2.873 |
| VASP | supercell | pbesol | 300 eV | 48 | one point | +2 | −193.24429 | −1.498 −1.479 −1.464 2.758 |
| VASP | supercell | pbesol | 300 eV | 48 | one point | +2 | −193.24392 | −1.492 −1.473 −1.460 2.748 |
| VASP | supercell | pbesol | 300 eV | 48 | one point | +2 | −193.82188 | −1.246 −1.185 0.161 2.362 |
| VASP | supercell | pbesol | 300 eV | 48 | one point | -2 | −190.58383 | −1.340 2.696 2.702 2.966 |
| VASP | supercell | pbesol | 300 eV | 48 | one point | -2 | −190.58584 | −1.294 2.689 2.697 2.917 |
| VASP | supercell | pbesol | 300 eV | 48 | one point | -2 | −190.59149 | −1.311 2.681 2.691 2.932 |
| VASP | supercell | pbesol | 300 eV | 48 | one point | -2 | −190.58503 | −1.298 2.675 2.682 2.925 |
| VASP | supercell | pbesol | 300 eV | 48 | one point | -2 | −190.59052 | −1.312 2.688 2.697 2.932 |
| VASP | supercell | pbesol | 300 eV | 48 | one point |  | −196.08777 | −1.417 −1.363 2.768 2.886 |
| VASP | supercell | pbesol | 300 eV | 48 | one point | -1 | −193.42764 | −1.214 2.516 2.708 2.806; −1.230 −1.208 2.709 2.806 |
| VASP | supercell | pbesol | 300 eV | 48 | one point | -1 | −193.42820 | −1.211 2.530 2.709 2.808; −1.228 −1.205 2.709 2.808 |
| VASP | supercell | pbesol | 300 eV | 48 | one point | -1 | −193.38214 | −1.141 2.529 2.732 2.825; −1.192 −1.130 2.733 2.826 |
| VASP | supercell | pbesol | 300 eV | 48 | one point | +1 | −194.70830 | −1.466 −1.464 2.763 2.836; −1.450 −1.440 −1.395 2.767 |
| VASP | supercell | pbesol | 300 eV | 48 | one point | +1 | −194.65852 | −1.340 −1.324 2.564 2.609; −1.339 −1.322 −1.098 2.568 |
| VASP | supercell | pbesol | 300 eV | 48 | one point | +1 | −194.70885 | −1.469 −1.464 2.769 2.844; −1.452 −1.443 −1.397 2.772 |
| VASP | supercell | r2scan+rvv10 | 330 eV | 48 | one point |  | −860.31187 | −1.740 −1.681 3.088 3.111 |
| VASP | supercell | r2scan+rvv10 | 330 eV | 48 | one point |  | −843.34877 | −1.711 −1.654 2.979 3.086 |
| VASP | supercell | r2scan+rvv10 | 330 eV | 48 | one point | +2 | −840.21356 | −1.509 −1.434 −0.211 2.539 |
| VASP | supercell | r2scan+rvv10 | 330 eV | 48 | one point | -2 | −837.44014 | −1.603 2.877 2.884 3.179 |
| VASP | supercell | r2scan+rvv10 | 330 eV | 48 | one point | -1 | −840.61818 | −1.458 2.218 2.918 3.010; −1.486 −1.451 2.918 3.010 |
| VASP | supercell | r2scan+rvv10 | 330 eV | 48 | one point | +1 | −841.58613 | −1.620 −1.594 2.737 2.787; −1.618 −1.592 −1.323 2.743 |
| VASP | neutral supercell distorted for a carrier | pbesol | 300 eV | 48 | one point |  | −195.07689 | −0.693 0.193 2.790 2.875 |
| VASP | neutral supercell distorted for a carrier | pbesol | 300 eV | 48 | one point |  | −194.85607 | −0.678 0.595 2.762 2.802 |
| VASP | neutral supercell distorted for a carrier | pbesol | 300 eV | 48 | one point |  | −194.99047 | −0.601 0.272 2.730 2.848 |
| VASP | neutral supercell distorted for a carrier | pbesol | 300 eV | 48 | one point |  | −195.04871 | −0.755 0.203 2.746 2.827 |
| VASP | neutral supercell distorted for a carrier | pbesol | 300 eV | 48 | one point |  | −194.85090 | −0.858 0.036 2.737 2.842 |
| VASP | neutral supercell distorted for a carrier | r2scan+rvv10 | 330 eV | 48 | one point |  | −842.08272 | −0.961 0.265 2.961 3.002 |
| VASP | neutral supercell distorted for a carrier | r2scan+rvv10 | 330 eV | 48 | one point |  | −842.34972 | −0.993 −0.132 2.983 3.069 |
| VASP | supercell | pbesol | 300 eV | 48 | one point |  | −196.08814 | −1.418 −1.367 2.774 2.860 |
| VASP | supercell | pbesol | 300 eV | 48 | one point |  | −196.08839 | −1.419 −1.366 2.763 2.869 |
| VASP | supercell | pbesol | 300 eV | 48 | one point |  | −193.94710 | −1.448 −1.394 2.874 2.893 |
